# Charges and bonding: K2NaCa6Ta6Tl2CuO24, polymorph F2

Calculated with VASP (r²SCAN+rVV10, r²SCAN and HSE06).

The nominal charges in K2NaCa6Ta6Tl2CuO24 are K +1, Na +1, Ca +2, Ta +5, Tl +1, Cu +1 and O -2.

Charges and bonding of K2NaCa6Ta6Tl2CuO24 in polymorph F2
Structure: F2-1 (Cm), 42 atoms, standing for 100% of the weight at 300 K
That share includes any other orderings that were assigned to it
Method: Bader basins of the density in r²SCAN with rVV10, by critic2

Bader charges (e) and basin volumes (Å³), as each element's mean (± is the change with lighter settings and to HSE06, and at least 0.01)
K: +0.87 ± 0.01, nominal charge +1, volume 23.4
Na: +0.87 ± 0.01, nominal charge +1, volume 11.1
Ca: +1.59 ± 0.02, nominal charge +2, volume 12.3
Ta: +2.88 ± 0.05, nominal charge +5, volume 9.7, sites from +2.86 to +2.90
Tl: +0.67 ± 0.03, nominal charge +1, volume 28.4
Cu: +0.59 ± 0.01, nominal charge +1, volume 21.0
O: -1.31 ± 0.02, nominal charge -2, volume 16.7, sites from -1.34 to -1.25
Nominal charges are assumed with the formula, for every polymorph alike, and need not be this structure's oxidation states

Hirshfeld charges (e), as each element's mean
K +0.40, Na +0.34, Ca +0.36, Ta +0.67, Tl +0.40, Cu +0.28, O -0.35

Least density on the line between neighbours (e/Å³), as a mean, with their mean distance and the ELF there
Cu–O: 0.91 at 1.79 Å, ELF 0.25
Ta–O: 0.87 at 2.02 Å, ELF 0.27
Tl–O: 0.30 at 2.49 Å, ELF 0.12
Ca–O: 0.28 at 2.33 Å, ELF 0.08
Tl–Cu: 0.21 at 2.85 Å, ELF 0.19
Tl–Tl: 0.17 at 3.16 Å, ELF 0.19
Na–O: 0.16 at 2.29 Å, ELF 0.03
K–O: 0.11 at 2.80 Å, ELF 0.03

Range of the smooth density's electrostatic energy at the nuclei, among each element's sites (eV; not core levels: no exchange, correlation or one-centre terms)
K 0.14, Na 0.00, Ca 0.06, Ta 0.25, Tl 0.09, Cu 0.00, O 0.79

Wall time and hardware
Rough PBE steps, only to start the orbitals (for the charges), in VASP at 600 eV, 42 atoms of F2-1 (Cm), 6 k-points, 212 bands: 353 s on 16 CPU cores (AMD EPYC)
r²SCAN+rVV10, self-consistent (for the charges), in VASP at 600 eV, 42 atoms of F2-1 (Cm), 6 k-points, 212 bands: 571 s on 16 CPU cores (AMD EPYC)
r²SCAN+rVV10, ELF of converged orbitals (for the charges), in VASP at 600 eV, 42 atoms of F2-1 (Cm), 6 k-points, 212 bands: 15 s on 16 CPU cores (AMD EPYC)
Rough PBE steps, only to start the orbitals (for the charges' error bars; the 2 starts that it took to settle the electrons), in VASP at 500 eV, 42 atoms of F2-1 (Cm), 6 k-points, 212 bands: 556 s on 16 CPU cores (AMD EPYC)
r²SCAN, self-consistent (for the charges' error bars; the 2 passes that it took to settle the electrons), in VASP at 500 eV, 42 atoms of F2-1 (Cm), 6 k-points, 212 bands: 1153 s on 16 CPU cores (AMD EPYC)
HSE06, self-consistent from converged r²SCAN orbitals (for the charges' error bars), in VASP at 500 eV, 42 atoms of F2-1 (Cm), 6 k-points, 192 bands: 6452 s on 16 CPU cores (AMD EPYC)
Bader basins in critic2, 42 atoms of F2-1 (Cm), grid 120×180×180: 20.4 s with 16 CPU threads (AMD EPYC)
Hirshfeld charges in critic2, 42 atoms of F2-1 (Cm), grid 120×180×180: 43.2 s with 16 CPU threads (AMD EPYC)
